# Thermal expansion and heat capacity: V2CrGeF20, polymorph S168

The nominal charges in V2CrGeF20 are V +5, Cr +6, Ge +4 and F -1.

Thermal expansion and heat capacity of polymorph S168, from harmonic phonons in the learned potential
| T (K) | Heat capacity at a fixed cell (J/(K mol of atoms)) | Vibrational entropy (J/(K mol of atoms)) |
| --- | --- | --- |
| 50 | 5.54 | 4.31 |
| 100 | 10.30 | 9.68 |
| 150 | 13.72 | 14.54 |
| 200 | 16.16 | 18.84 |
| 250 | 17.97 | 22.65 |
| 300 | 19.36 | 26.05 |
| 350 | 20.41 | 29.12 |
| 400 | 21.22 | 31.90 |
| 450 | 21.85 | 34.44 |
| 500 | 22.33 | 36.77 |
| 600 | 23.03 | 40.91 |
| 700 | 23.49 | 44.49 |
| 800 | 23.81 | 47.65 |
| 900 | 24.03 | 50.47 |
| 1000 | 24.19 | 53.01 |

Limits and warnings
Polymorph S168's thermal expansion couldn't be calculated. To first order, warming to 300 K would strain it by 2.2% in the mean and 5.1% along one direction, and that theory is used only up to 1.7% and 3%. On the 12×6×4 mesh that gives the expansion, which can miss softer modes between its points, its lowest interpolated branch reaches 0.19i THz, and so soft a branch can make the strains from warming far too large.
With the force constants interpolated between the supercell's own wave vectors, S168 has imaginary modes down to 0.27i THz, which are left out of any sum that meets them. At q = (0, 1/5, −1/5) in the conventional cell's reciprocal axes, interpolation gives 0.27i THz, and a supercell that holds that wave vector gives 0.22 THz. So that mode is an artefact of the interpolation.
The potential has no spins, so magnetic order, its heat capacity and its coupling to the lattice are left out.
In S168 52% of the rms force at 300 K isn't harmonic, so its values at that temperature and above are rough.
No separate long-range electric term is added to the phonons, so the splitting of longitudinal from transverse optical modes is missing at Γ and rough near it.
Values above room temperature assume that the phase survives.

Wall time and hardware
The relaxation and the phonons at rest, under strain and at each volume, with their tests, in the learned potential, for S168 (48 atoms in the cell): 192 s on one H100 and 20 CPU cores, both shared with up to five other calculations.
